# Local structure and the atoms' vibrations: K3RbV8Ag3AuO24, polymorph S731

The nominal charges in K3RbV8Ag3AuO24 are K +1, Rb +1, V +5, Ag +1, Au +1 and O -2.

Local structure and the atoms' vibrations of polymorph S731: near contacts, from the learned potential's harmonic phonons
| Pair | Contacts in the primitive cell | Mean length (Å) | Static variance (Å²) | Thermal σ² at 20 K (Å²) | At 300 K | Range of lengths (Å) | Range of σ² at 300 K |
| --- | --- | --- | --- | --- | --- | --- | --- |
| K–O | 27 | 2.908 | 0.0164 | 0.0099 | 0.0446 | 2.694 to 3.174 | 0.0154 to 0.1094 |
| V–O | 32 | 1.726 | 0.0068 | 0.0018 | 0.0020 | 1.613 to 1.835 | 0.0015 to 0.0025 |
| Rb–O from 2.69 Å | 6 | 2.807 | 0.0129 | 0.0055 | 0.0180 | 2.688 to 2.992 | 0.0109 to 0.0297 |
| Rb–O from 3.22 Å | 2 | 3.264 | 0.0018 | 0.0183 | 0.1709 | 3.222 to 3.306 | 0.0994 to 0.2424 |
| Ag–O | 11 | 2.363 | 0.0235 | 0.0050 | 0.0205 | 2.154 to 2.672 | 0.0061 to 0.0659 |
| Au–O | 2 | 1.996 | 0.0000 | 0.0019 | 0.0026 | 1.990 to 2.002 | 0.0026 to 0.0027 |

The atoms' vibrations in S731, where β is the reduced partition function ratio for a nominal isotope one unit heavier than the element's mean mass
| Element | Kinetic energy at 300 K (meV) | Mean force constant (N/m) | 1000 ln β per mass unit at 300 K | At 600 K |
| --- | --- | --- | --- | --- |
| O | 54.89 | 251 | 36.66 | 10.57 |
| K | 39.98 | 38 | 1.16 | 0.29 |
| V | 54.38 | 766 | 11.62 | 3.33 |
| Rb | 39.62 | 58 | 0.38 | 0.10 |
| Ag | 39.48 | 62 | 0.25 | 0.06 |
| Au | 39.96 | 195 | 0.23 | 0.06 |

Limits and warnings
The motion is harmonic, so the peaks are symmetric. These values have no error bar of their own. In a shaken cell the potential's harmonic forces are 1.01 times r²SCAN+rVV10's, and σ² goes as the inverse square root of that ratio when cold and as its inverse when hot.
With the force constants interpolated between the supercell's own wave vectors, S731 has imaginary modes down to 0.45i THz, which are left out of any sum that meets them. At q = (2/11, −1/11, −2/11) in the conventional cell's reciprocal axes, interpolation gives 0.45i THz, and a supercell that holds that wave vector gives 0.28 THz. So that mode is an artefact of the interpolation. False softness tends to overstate the atoms' thermal motion, and makes other values that hang on the lowest modes less sure.
In S731 40% of the rms force at 300 K isn't harmonic, so its values at that temperature and above are rough.
No separate long-range electric term is added to the phonons, so the splitting of longitudinal from transverse optical modes is missing at Γ and rough near it.
The K–O shell has no clear end, as the next distance after 3.174 Å is 3.377 Å.
The Rb–O shell has no clear end, as the next distance after 3.306 Å is 3.744 Å.
The Ag–O shell has no clear end, as the next distance after 2.672 Å is 2.856 Å.

Wall time and hardware
The phonons, the pair distributions and the neutron spectra together, in the learned potential, for S731 (40 atoms in the cell): 69 s on one H100 and 20 CPU cores, both shared with up to five other calculations.


Relaxed in the learned potential, S731 has the same structure as S751, with no atom over 0.01 Å from its counterpart. So these
  values are that one structure's, and can't tell those polymorphs apart.